# A search for the voltage window for F1-1: K3RbV8Ag3AuO24

Its self-consistent runs, the preliminary ones and those for corrections included. Energies and band edges depend on the cutoff and k-points, and different programs and functionals share no zero
| Program | Functional | Cutoff (eV) | Cell | Å³/atom | k-points | Energy (eV) | Pressure (GPa) | Largest force (eV/Å) |
| --- | --- | --- | --- | --- | --- | --- | --- | --- |
| VASP | r2scan+rvv10 (spin) | 500 | Ag2Au2O4 | 14.526 | 18 | −161.27386 |  | 0.0657 |
| VASP | r2scan+rvv10 | 600 | Ag2Au2O4 | 14.085 | 11 | −161.33300 | 0.041 | 0.0013 |
| VASP | r2scan+rvv10 | 600 | Ag2Au2O4 | 14.103 | 18 | −161.32887 | −0.028 | 0.0041 |
| VASP | r2scan+rvv10 | 600 | Ag2Au2O4 | 14.103 | 66 | −161.33318 | −0.001 | 0.0076 |
| VASP | r2scan+rvv10 | 600 | Ag2Au2O4 | 14.103 | 63 | −161.33326 | 0.000 | 0.0076 |
| VASP | r2scan+rvv10 (spin) | 500 | V4Ag4O12 | 12.446 | 9 | −245.12020 |  | 0.6026 |
| VASP | r2scan+rvv10 | 600 | V4Ag4O12 | 12.219 | 6 | −245.32517 | 0.113 | 0.0367 |
| VASP | r2scan+rvv10 | 600 | V4Ag4O12 | 12.219 | 33 | −245.32149 | 0.077 | 0.0368 |
| VASP | r2scan+rvv10 (spin) | 500 | K3V5O14 | 14.844 | 8 | −240.78614 |  | 0.8259 |
| VASP | r2scan+rvv10 | 600 | K3V5O14 | 14.301 | 6 | −240.95703 | −0.049 | 0.0113 |
| VASP | r2scan+rvv10 | 600 | K3V5O14 | 14.301 | 16 | −240.95821 | −0.031 | 0.0108 |
| VASP | r2scan+rvv10 (spin) | 500 | Rb3V5O14 | 15.825 | 8 | −264.05617 |  | 0.8256 |
| VASP | r2scan+rvv10 | 600 | Rb3V5O14 | 15.197 | 4 | −264.22928 | −0.039 | 0.0121 |
| VASP | r2scan+rvv10 | 600 | Rb3V5O14 | 15.197 | 16 | −264.22992 | −0.022 | 0.0150 |
| VASP | r2scan+rvv10 (spin) | 500 | K2V4Ag2O12 | 14.978 | 9 | −230.82541 |  | 0.5383 |
| VASP | r2scan+rvv10 | 600 | K2V4Ag2O12 | 14.632 | 6 | −231.00874 | −0.023 | 0.0304 |
| VASP | r2scan+rvv10 | 600 | K2V4Ag2O12 | 14.632 | 24 | −231.00837 | −0.032 | 0.0303 |
| VASP | r2scan+rvv10 (spin) | 500 | Ag1Au1 | 17.604 | 24 | −68.32530 |  | 0.0000 |
| VASP | r2scan+rvv10 | 600 | Ag1Au1 | 17.096 | 60 | −68.33997 | −0.061 | 0.0000 |
| VASP | r2scan+rvv10 (spin) | 500 | Ag1Au1 | 17.096 | 120 | −68.32110 |  | 0.0000 |
| VASP | r2scan+rvv10 | 500 | Ag1Au1 | 17.096 | 120 | −68.32110 |  | 0.0000 |
| VASP | r2scan+rvv10 | 600 | Ag1Au1 | 17.096 | 275 | −68.34628 | −0.111 | 0.0000 |
| VASP | r2scan+rvv10 (spin) | 500 | K4V4O12 | 15.663 | 8 | −216.45927 |  | 0.6091 |
| VASP | r2scan+rvv10 | 600 | K4V4O12 | 15.178 | 6 | −216.59901 | −0.028 | 0.0071 |
| VASP | r2scan+rvv10 | 600 | K4V4O12 | 15.178 | 22 | −216.59818 | −0.029 | 0.0053 |
| VASP | r2scan+rvv10 (spin) | 500 | Rb4V4O12 | 17.173 | 8 | −247.30360 |  | 0.6226 |
| VASP | r2scan+rvv10 | 600 | Rb4V4O12 | 16.699 | 5 | −247.43774 | −0.052 | 0.0131 |
| VASP | r2scan+rvv10 | 600 | Rb4V4O12 | 16.699 | 22 | −247.43783 | −0.060 | 0.0137 |
| VASP | r2scan+rvv10 (spin) | 500 | Ag2Au4O8 | 13.074 | 8 | −284.35904 |  | 0.0847 |
| VASP | r2scan+rvv10 (spin) | 600 | Ag2Au4O8 | 12.746 | 8 | −284.44472 | 0.023 | 0.0054 |
| VASP | r2scan+rvv10 (spin) | 600 | Ag2Au4O8 | 12.746 | 24 | −284.44565 | 0.041 | 0.0055 |
| VASP | r2scan+rvv10 | 500 | Ag2Au4O8 | 12.746 | 14 | −284.17191 |  | 0.0795 |
| VASP | r2scan+rvv10 (spin) | 500 | Ag2Au4O8 | 12.746 | 14 | −284.40429 |  | 0.0116 |
| VASP | r2scan+rvv10 (spin) | 500 | Ag2Au4O8 | 12.746 | 14 | −284.37656 |  | 0.0147 |
| VASP | r2scan+rvv10 (spin) | 500 | Ag4Au8O16 | 12.746 | 20 | −568.76792 |  | 0.0209 |
| VASP | r2scan+rvv10 (spin) | 600 | Ag2Au4O8 | 12.746 | 21 | −284.44550 | 0.041 | 0.0052 |
| VASP | r2scan+rvv10 (spin) | 500 | K2V6O16 | 13.277 | 9 | −264.77650 |  | 0.9135 |
| VASP | r2scan+rvv10 | 600 | K2V6O16 | 12.805 | 6 | −264.98991 | −0.007 | 0.0394 |
| VASP | r2scan+rvv10 | 600 | K2V6O16 | 12.805 | 26 | −264.98997 | −0.008 | 0.0389 |
| VASP | r2scan+rvv10 (spin) | 500 | Rb2V6O16 | 13.781 | 8 | −280.36729 |  | 0.9606 |
| VASP | r2scan+rvv10 | 600 | Rb2V6O16 | 13.320 | 6 | −280.58327 | 0.001 | 0.0090 |
| VASP | r2scan+rvv10 | 600 | Rb2V6O16 | 13.320 | 24 | −280.58358 | 0.026 | 0.0091 |
| VASP | r2scan+rvv10 (spin) | 500 | Ag4Au3 | 17.611 | 16 | −224.06840 |  | 0.0350 |
| VASP | r2scan+rvv10 | 600 | Ag4Au3 | 17.110 | 21 | −223.78952 | 0.027 | 0.0051 |
| VASP | r2scan+rvv10 (spin) | 500 | Ag4Au3 | 17.110 | 47 | −223.76349 |  | 0.0638 |
| VASP | r2scan+rvv10 | 500 | Ag4Au3 | 17.110 | 47 | −223.76349 |  | 0.0604 |
| VASP | r2scan+rvv10 | 600 | Ag4Au3 | 17.110 | 83 | −223.83519 | −0.190 | 0.0637 |
| VASP | r2scan+rvv10 (spin) | 500 | Ag4Au6 | 17.627 | 8 | −371.96449 |  | 0.0350 |
| VASP | r2scan+rvv10 | 600 | Ag4Au6 | 17.082 | 12 | −372.35796 | 0.161 | 0.0030 |
| VASP | r2scan+rvv10 (spin) | 500 | Ag4Au6 | 17.082 | 28 | −372.26657 |  | 0.0187 |
| VASP | r2scan+rvv10 | 500 | Ag4Au6 | 17.082 | 28 | −372.26657 |  | 0.0211 |
| VASP | r2scan+rvv10 | 600 | Ag4Au6 | 17.082 | 44 | −372.32102 | 0.357 | 0.0327 |
| VASP | r2scan+rvv10 (spin) | 500 | V2Ag6O8 | 14.434 | 9 | −210.65003 |  | 0.3415 |
| VASP | r2scan+rvv10 | 600 | V2Ag6O8 | 14.088 | 6 | −210.84036 | 0.165 | 0.0288 |
| VASP | r2scan+rvv10 | 600 | V2Ag6O8 | 14.088 | 34 | −210.84067 | 0.189 | 0.0289 |
| VASP | r2scan+rvv10 (spin) | 500 | V4Ag2O11 | 11.955 | 12 | −200.69829 |  | 0.8824 |
| VASP | r2scan+rvv10 | 600 | V4Ag2O11 | 11.699 | 12 | −200.87321 | −0.044 | 0.0057 |
| VASP | r2scan+rvv10 | 600 | V4Ag2O11 | 11.699 | 51 | −200.87361 | −0.095 | 0.0056 |
| VASP | r2scan+rvv10 (spin) | 500 | V4Ag2O11 | 11.699 | 17 | −200.76091 |  | 0.0145 |
| VASP | r2scan+rvv10 | 500 | V4Ag2O11 | 11.699 | 17 | −200.76091 |  | 0.0149 |
| VASP | r2scan+rvv10 | 600 | V4Ag2O11 | 11.699 | 39 | −200.87344 | −0.092 | 0.0055 |
| VASP | r2scan+rvv10 (spin) | 500 | V6Ag2O16 | 12.396 | 8 | −278.84532 |  | 0.8063 |
| VASP | r2scan+rvv10 | 600 | V6Ag2O16 | 12.107 | 8 | −279.06996 | 0.000 | 0.0063 |
| VASP | r2scan+rvv10 | 600 | V6Ag2O16 | 12.107 | 36 | −279.07089 | −0.020 | 0.0052 |
| VASP | r2scan+rvv10 (spin) | 500 | V6Ag2O16 | 12.107 | 18 | −278.92003 |  | 0.0214 |
| VASP | r2scan+rvv10 | 500 | V6Ag2O16 | 12.107 | 18 | −278.92004 |  | 0.0209 |
| VASP | r2scan+rvv10 | 600 | V6Ag2O16 | 12.107 | 28 | −279.07045 | −0.017 | 0.0051 |
